# A search for the first reaction for F1-1: KRbV3AgO9

Its self-consistent runs, the preliminary ones and those for corrections included. Energies and band edges depend on the cutoff and k-points, and different programs and functionals share no zero
| Program | Functional | Cutoff (eV) | Cell | Å³/atom | k-points | Energy (eV) | Pressure (GPa) | Largest force (eV/Å) |
| --- | --- | --- | --- | --- | --- | --- | --- | --- |
| VASP | r2scan+rvv10 (spin) | 500 | Rb4V4O12 | 17.173 | 8 | −247.30360 |  | 0.6226 |
| VASP | r2scan+rvv10 | 600 | Rb4V4O12 | 16.701 | 5 | −247.43770 | −0.048 | 0.0117 |
| VASP | r2scan+rvv10 | 600 | Rb4V4O12 | 16.701 | 22 | −247.43784 | −0.063 | 0.0124 |
| VASP | r2scan+rvv10 (spin) | 500 | K2V4Ag2O12 | 14.978 | 9 | −230.82541 |  | 0.5383 |
| VASP | r2scan+rvv10 | 600 | K2V4Ag2O12 | 14.632 | 6 | −231.00874 | −0.023 | 0.0304 |
| VASP | r2scan+rvv10 | 600 | K2V4Ag2O12 | 14.632 | 24 | −231.00837 | −0.032 | 0.0303 |
| VASP | r2scan+rvv10 (spin) | 500 | V2Ag6O8 | 14.434 | 9 | −210.65003 |  | 0.3415 |
| VASP | r2scan+rvv10 | 600 | V2Ag6O8 | 14.088 | 6 | −210.84036 | 0.165 | 0.0288 |
| VASP | r2scan+rvv10 | 600 | V2Ag6O8 | 14.088 | 34 | −210.84067 | 0.189 | 0.0289 |
| VASP | r2scan+rvv10 (spin) | 500 | K4V4O12 | 15.663 | 8 | −216.45927 |  | 0.6091 |
| VASP | r2scan+rvv10 | 600 | K4V4O12 | 15.178 | 6 | −216.59901 | −0.028 | 0.0071 |
| VASP | r2scan+rvv10 | 600 | K4V4O12 | 15.178 | 22 | −216.59818 | −0.029 | 0.0053 |
| VASP | r2scan+rvv10 (spin) | 500 | Rb3V5O14 | 15.825 | 8 | −264.05617 |  | 0.8256 |
| VASP | r2scan+rvv10 | 600 | Rb3V5O14 | 15.190 | 4 | −264.22837 | −0.031 | 0.0129 |
| VASP | r2scan+rvv10 | 600 | Rb3V5O14 | 15.190 | 16 | −264.22981 | −0.004 | 0.0149 |
| VASP | r2scan+rvv10 (spin) | 500 | H24O12 | 7.553 | 6 | −189.25167 |  | 0.1471 |
| VASP | r2scan+rvv10 | 600 | H24O12 | 7.623 | 6 | −189.36404 | 0.038 | 0.0119 |
| VASP | r2scan+rvv10 | 600 | H24O12 | 7.623 | 16 | −189.36397 | −0.232 | 0.0119 |
| VASP | r2scan+rvv10 (spin) | 500 | K3V5O14 | 14.844 | 8 | −240.78614 |  | 0.8259 |
| VASP | r2scan+rvv10 | 600 | K3V5O14 | 14.301 | 6 | −240.95703 | −0.049 | 0.0113 |
| VASP | r2scan+rvv10 | 600 | K3V5O14 | 14.301 | 16 | −240.95821 | −0.033 | 0.0113 |
| VASP | r2scan+rvv10 (spin) | 500 | V4Ag4O12 | 12.446 | 9 | −245.12020 |  | 0.6026 |
| VASP | r2scan+rvv10 | 600 | V4Ag4O12 | 12.220 | 6 | −245.32573 | −0.014 | 0.0069 |
| VASP | r2scan+rvv10 | 600 | V4Ag4O12 | 12.220 | 33 | −245.32228 | −0.008 | 0.0103 |
| VASP | r2scan+rvv10 (spin) | 500 | Rb2V6O16 | 13.781 | 8 | −280.36729 |  | 0.9606 |
| VASP | r2scan+rvv10 | 600 | Rb2V6O16 | 13.312 | 6 | −280.58316 | 0.004 | 0.0093 |
| VASP | r2scan+rvv10 | 600 | Rb2V6O16 | 13.312 | 24 | −280.58374 | 0.015 | 0.0083 |
| VASP | r2scan+rvv10 | 600 | O1H2 | 650.000 | 1 | −15.06425 | −0.002 | 0.0013 |
| VASP | r2scan+rvv10 | 600 | O1H2 | 650.000 | 1 | −15.06426 | −0.002 | 0.0012 |
